# Phonons of Cd2PbO4 in DFT: Cd5Bi6PbO18F6

Calculated with VASP (r²SCAN+rVV10) and phonopy.

## The displacements

| Run | Atom | Displacement (Å) | Energy above the undisplaced cell (meV) | Restoring force over displacement (eV/Å²) | Electronic steps |
| --- | --- | --- | --- | --- | --- |
| 1 | O 1 | −0.0099 0.0000 −0.0174 | 1.44 | 7.050 | 10 |
| 2 | O 1 | 0.0100 −0.0173 0.0000 | 2.28 | 11.588 | 10 |
| 3 | O 7 | −0.0099 0.0000 −0.0174 | 2.05 | 10.372 | 10 |
| 4 | O 7 | 0.0100 −0.0173 0.0000 | 0.96 | 5.101 | 10 |
| 5 | Cd 49 | −0.0099 0.0000 −0.0174 | 1.57 | 7.836 | 10 |
| 6 | Cd 49 | 0.0100 −0.0173 0.0000 | 1.29 | 6.865 | 10 |
| 7 | Pb 73 | −0.0099 0.0000 −0.0174 | 4.39 | 21.951 | 10 |
| 8 | Pb 73 | 0.0100 −0.0173 0.0000 | 4.82 | 24.384 | 10 |
| 9 | O 1 | 0.0099 0.0000 0.0174 | 1.43 | 7.142 | 10 |
| 10 | O 1 | −0.0100 0.0173 0.0000 | 2.46 | 12.610 | 10 |
| 11 | O 7 | 0.0099 0.0000 0.0174 | 1.97 | 9.644 | 10 |
| 12 | O 7 | −0.0100 0.0173 0.0000 | 0.94 | 4.820 | 8 |
| 13 | Cd 49 | 0.0099 0.0000 0.0174 | 1.60 | 7.941 | 10 |
| 14 | Cd 49 | −0.0100 0.0173 0.0000 | 1.43 | 7.251 | 10 |
| 15 | Pb 73 | 0.0099 0.0000 0.0174 | 4.39 | 21.960 | 10 |
| 16 | Pb 73 | −0.0100 0.0173 0.0000 | 4.82 | 24.325 | 10 |

## The run that the report quotes

```
DAV:   4    -0.152033934402E+04   -0.18399E-02   -0.26034E-02  8888   0.817E-01    0.315E-01
DAV:   5    -0.152034032000E+04   -0.97597E-03   -0.67066E-03  9384   0.255E-01    0.104E-01
DAV:   6    -0.152034041654E+04   -0.96540E-04   -0.97504E-04 10112   0.151E-01    0.749E-02
DAV:   7    -0.152034036746E+04    0.49071E-04   -0.25456E-04  8680   0.838E-02    0.374E-02
DAV:   8    -0.152034036044E+04    0.70218E-05   -0.11390E-04  9112   0.373E-02    0.125E-02
DAV:   9    -0.152034036536E+04   -0.49215E-05   -0.10931E-05  5592   0.199E-02    0.628E-03
DAV:  10    -0.152034036565E+04   -0.28893E-06   -0.20912E-06  3912   0.669E-03
   1 F= -.15203404E+04 E0= -.15203404E+04  d E =-.271371E-10
```

```
  FREE ENERGIE OF THE ION-ELECTRON SYSTEM (eV)
  ---------------------------------------------------
  free  energy   TOTEN  =     -1520.34036565 eV

  energy  without entropy=    -1520.34036565  energy(sigma->0) =    -1520.34036565
 POSITION                                       TOTAL-FORCE (eV/Angst)
 -----------------------------------------------------------------------------------
      9.31532     -1.99884      0.00000         0.000377     -0.002410      0.000000
      3.63476     -1.99884     -6.61514         0.000831     -0.001332      0.001205
      3.63476     -1.99884     -3.30757         0.003528     -0.002893      0.009675
      3.63476     -1.99884      0.00000         0.064986     -0.153599      0.000000
     -2.04579     -1.99884     -6.61514         0.003528     -0.002893     -0.009675
      9.31532     -1.99884     -3.30757         0.000831     -0.001332     -0.001205
      4.24921     -9.50632     -8.26892         0.021864     -0.018151      0.007449
      4.24921     -9.50632     -4.96135        -0.000954     -0.002664     -0.002774
     15.61032     -9.50632     -1.65378        -0.005404     -0.003044     -0.001445
      9.92976     -9.50632     -8.26892        -0.005404     -0.003044      0.001445
      9.92976     -9.50632     -4.96135        -0.000954     -0.002664      0.002774
      9.92976     -9.50632     -1.65378         0.021864     -0.018151     -0.007449
      4.27162     -4.56246     -8.26892         0.003331      0.002733      0.000252
      4.27162     -4.56246     -4.96135         0.000750      0.000814      0.000918
      4.27162     -4.56246     -1.65378        -0.004961      0.009627      0.003570
     -1.40894     -4.56246     -8.26892        -0.004961      0.009627     -0.003570
      9.95217     -4.56246     -4.96135         0.000750      0.000814     -0.000918
      9.95217     -4.56246     -1.65378         0.003331      0.002733     -0.000252
     10.56662     -6.94270      0.00000         0.012711      0.003225      0.000000
      4.88606     -6.94270     -6.61514         0.000799     -0.001270      0.000313
      4.88606     -6.94270     -3.30757        -0.003094      0.002532     -0.001690
      4.88606     -6.94270      0.00000        -0.012749      0.009384      0.000000
     10.56662     -6.94270     -6.61514        -0.003094      0.002532      0.001690
     10.56662     -6.94270     -3.30757         0.000799     -0.001270     -0.000313
      6.47504     -2.94503      0.00000        -0.010687      0.010200      0.000000
      0.79449     -2.94503     -6.61514        -0.000812      0.003169     -0.001746
      0.79449     -2.94503     -3.30757         0.003126     -0.000677      0.000306
     12.15559     -2.94503      0.00000         0.015148      0.003947      0.000000
      6.47504     -2.94503     -6.61514         0.003126     -0.000677     -0.000306
      6.47504     -2.94503     -3.30757        -0.000812      0.003169      0.001746
      1.40894     -5.32528     -8.26892        -0.006824      0.011071      0.003478
      1.40894     -5.32528     -4.96135        -0.001155      0.002297      0.000880
     12.77004     -5.32528     -1.65378         0.001496      0.004230      0.000329
      7.08949     -5.32528     -8.26892         0.001496      0.004230     -0.000329
      7.08949     -5.32528     -4.96135        -0.001155      0.002297     -0.000880
      7.08949     -5.32528     -1.65378        -0.006824      0.011071     -0.003478
      1.43134     -0.38141     -8.26892        -0.003559     -0.001684     -0.001625
      1.43134     -0.38141     -4.96135         0.000826     -0.001264     -0.002804
      1.43134     -0.38141     -1.65378         0.024127     -0.016794      0.007906
     -4.24921     -0.38141     -8.26892         0.024127     -0.016794     -0.007906
      7.11189     -0.38141     -4.96135         0.000826     -0.001264      0.002804
      7.11189     -0.38141     -1.65378        -0.003559     -0.001684      0.001625
      7.72634     -7.88890      0.00000         0.055533     -0.133634      0.000000
      2.04579     -7.88890     -6.61514         0.001057     -0.001917      0.009547
     13.40689     -7.88890     -3.30757        -0.001584     -0.000464      0.001219
     13.40689     -7.88890      0.00000        -0.001884     -0.001590      0.000000
      7.72634     -7.88890     -6.61514        -0.001584     -0.000464     -0.001219
      7.72634     -7.88890     -3.30757         0.001057     -0.001917     -0.009547
      3.20906     -6.69717     -8.26892        -0.013937     -0.022974     -0.021704
      3.20906     -6.69717     -4.96135        -0.001328     -0.003811     -0.001467
      3.20906     -6.69717     -1.65378         0.001465     -0.005020      0.001261
      8.88962     -6.69717     -8.26892         0.001465     -0.005020     -0.001261
      8.88962     -6.69717     -4.96135        -0.001328     -0.003811      0.001467
      8.88962     -6.69717     -1.65378        -0.013937     -0.022974      0.021704
      5.31176     -1.75330     -8.26892         0.001720      0.003140      0.001843
      5.31176     -1.75330     -4.96135         0.002194     -0.001391     -0.002066
      5.31176     -1.75330     -1.65378         0.032084     -0.010532     -0.026671
     -0.36879     -1.75330     -8.26892         0.032084     -0.010532      0.026671
     -0.36879     -1.75330     -4.96135         0.002194     -0.001391      0.002066
     10.99232     -1.75330     -1.65378         0.001720      0.003140     -0.001843
      0.36879     -8.13443     -8.26892         0.030279     -0.005681     -0.025877
     11.72989     -8.13443     -4.96135         0.000962      0.003339     -0.002031
     11.72989     -8.13443     -1.65378         0.000432      0.007743      0.001651
      6.04934     -8.13443     -8.26892         0.000432      0.007743     -0.001651
      6.04934     -8.13443     -4.96135         0.000962      0.003339      0.002031
      6.04934     -8.13443     -1.65378         0.030279     -0.005681      0.025877
      2.47149     -3.19056     -8.26892         0.002847     -0.000378      0.001475
      2.47149     -3.19056     -4.96135         0.000058      0.000888     -0.001464
      2.47149     -3.19056     -1.65378        -0.012847     -0.018705     -0.022234
      8.15204     -3.19056     -8.26892        -0.012847     -0.018705      0.022234
      8.15204     -3.19056     -4.96135         0.000058      0.000888      0.001464
      8.15204     -3.19056     -1.65378         0.002847     -0.000378     -0.001475
      2.85024     -0.01734      0.00000        -0.255186      0.415836      0.000000
     -2.84028      0.00000     -6.61514        -0.018987      0.013883     -0.000331
      8.52083      0.00000     -3.30757         0.001294      0.002408     -0.000038
      8.52083      0.00000      0.00000         0.005119      0.004271      0.000000
      2.84028      0.00000     -6.61514         0.001294      0.002408      0.000038
      2.84028      0.00000     -3.30757        -0.018987      0.013883      0.000331
     11.36110     -4.94387      0.00000        -0.006127     -0.012617      0.000000
      5.68055     -4.94387     -6.61514        -0.001537     -0.002545      0.000008
      5.68055     -4.94387     -3.30757         0.003910     -0.005633     -0.000053
      5.68055     -4.94387      0.00000         0.008765     -0.021112      0.000000
      0.00000     -4.94387     -6.61514         0.003910     -0.005633      0.000053
     11.36110     -4.94387     -3.30757        -0.001537     -0.002545     -0.000008
 -----------------------------------------------------------------------------------
    total drift:                                0.000525      0.000100      0.000001
```

## Frequencies at the wave vectors that the supercell holds, in THz

(−0.333, 0.000, 0.000): 1.67 2.06 2.18 2.50 2.73 3.07 3.18 3.68 3.70 3.71 3.79 4.16 4.28 4.58 4.99 5.13 5.18 5.55 6.13 6.40 6.60 7.28 7.40 9.11 10.23 10.67 10.71 11.01 11.21 11.94 12.34 12.35 12.39 13.12 13.32 13.99 14.48 14.92 14.99 15.58 15.89 15.93

(0.167, 0.500, 0.500): 2.19 2.19 2.41 2.41 2.43 2.43 2.59 2.59 3.03 3.03 3.51 3.51 4.35 4.35 4.88 4.88 5.18 5.18 6.87 6.87 7.54 7.54 9.20 9.20 9.65 9.65 10.43 10.43 11.12 11.12 12.04 12.04 12.08 12.08 13.81 13.81 14.48 14.48 15.89 15.89 16.21 16.21

(0.500, 0.500, 0.500): 2.20 2.20 2.63 2.63 3.28 3.28 3.41 3.41 3.62 3.62 4.18 4.18 4.43 4.43 5.04 5.04 6.17 6.17 7.13 7.13 7.88 7.88 9.04 9.04 9.08 9.08 11.52 11.52 11.73 11.73 12.40 12.40 12.79 12.79 14.44 14.44 14.59 14.59 15.00 15.00 15.19 15.19
